# Searches of neighbouring compositions: Cs2KZn6H12Au3N6O30

DFT here is VASP in r²SCAN+rVV10. “The potential” is a learned interatomic potential.

CsKZn2H5AuN2O11, as DFT relaxed it:
P1; a 5.188, b 6.683, c 9.973, α 74.9, β 85.4, γ 68.2
Cs 0.395 0.979 0.679
K 0.659 0.288 0.957
Zn 0.389 0.572 0.284
Zn 0.878 0.560 0.515
H 0.847 0.425 0.171
H 0.199 0.761 0.495
H 0.127 0.322 0.355
H 0.976 0.472 0.749
H 0.527 0.832 0.346
Au 0.854 0.091 0.363
N 0.318 0.973 0.080
N 0.015 0.606 0.964
O 0.506 0.975 0.148
O 0.758 0.697 0.948
O 0.119 0.479 0.080
O 0.189 0.840 0.129
O 0.172 0.636 0.865
O 0.245 0.100 0.962
O 0.876 0.410 0.704
O 0.520 0.700 0.414
O 0.179 0.413 0.401
O 0.000 0.815 0.518
O 0.700 0.367 0.209
Cs has 9 O at 3.07–3.65 Å; K has 8 O at 2.73–2.94 Å; Zn has 4 O at 1.89–2.03 Å; H has 1 O at 0.97–0.99 Å; Au has 2 O at 2.01 Å; N has 3 O at 1.24–1.28 Å.

The relaxation of CsKZn2H5AuN2O11 on the coarser k-mesh, printed by the script:
step   energy/eV  volume/Å³  force/(eV/Å)  pressure/GPa  cycles
   1  -223.31453    319.962        0.2767         0.142      10
   2  -223.32634    313.597        0.2769         0.511      12
   3  -223.33631    309.169         0.267         0.011      11
   4  -223.33285    310.112        0.2046        -0.512      12
   5  -223.34439    311.207        0.0815        -0.108      12
   6   -223.3439    311.172        0.1923         -0.07      12
   7  -223.34784    310.498        0.0578        -0.157      10
   8  -223.34733    309.381        0.0847        -0.077      10
   9   -223.3483    309.503         0.062         -0.02      12
  10  -223.34782    309.904         0.115        -0.149      12
  11  -223.34869     310.04        0.0232        -0.118      12

VASP's OSZICAR for CsKZn2H5AuN2O11, on the final 5×4×3 k-mesh:
       N       E                     dE             d eps       ncg     rms          rms(c)
DAV:   1    -0.223379397283E+03   -0.22338E+03   -0.31707E+00  9248   0.209E+01    0.375E+00
DAV:   2    -0.223348018911E+03    0.31378E-01   -0.37433E-01 10272   0.164E+01    0.235E+00
DAV:   3    -0.223349489572E+03   -0.14707E-02   -0.57814E-02 11720   0.306E+00    0.977E-01
DAV:   4    -0.223349168986E+03    0.32059E-03   -0.98592E-03 11488   0.107E+00    0.142E-01
DAV:   5    -0.223349132279E+03    0.36707E-04   -0.11623E-03 11168   0.524E-01    0.613E-02
DAV:   6    -0.223349149991E+03   -0.17711E-04   -0.21498E-04 11784   0.132E-01    0.357E-02
DAV:   7    -0.223349155915E+03   -0.59240E-05   -0.16915E-05  7104   0.908E-02
   1 F= -.22334916E+03 E0= -.22334916E+03  d E =-.725108E-40

ZnH2O2, as DFT relaxed it:
P212121; a 4.782, b 5.058, c 8.504, α 90.0, β 90.0, γ 90.0
Zn 4a 0.072 0.647 0.124
H 4a 0.253 0.177 0.153
H 4a 0.036 0.637 0.842
O 4a 0.179 0.316 0.224
O 4a 0.885 0.614 0.920
Zn has 4 O at 1.94–1.97 Å; H has 1 O at 0.99 Å.

The relaxation of ZnH2O2 on the coarser k-mesh, printed by the script:
step   energy/eV  volume/Å³  force/(eV/Å)  pressure/GPa  cycles
   1  -133.25684    208.891        0.0558        -0.552       9
   2  -133.26302     204.74        0.0714         0.447      12
   3  -133.26655    205.702        0.0089         -0.07      13

VASP's OSZICAR for ZnH2O2, on the final 5×5×3 k-mesh:
       N       E                     dE             d eps       ncg     rms          rms(c)
DAV:   1    -0.133445928879E+03   -0.13345E+03   -0.25053E+00  4408   0.149E+01    0.260E+00
DAV:   2    -0.133267370938E+03    0.17856E+00   -0.54634E-01  4552   0.180E+01    0.676E-01
DAV:   3    -0.133266676502E+03    0.69444E-03   -0.45007E-02  5456   0.454E+00    0.352E-01
DAV:   4    -0.133267011788E+03   -0.33529E-03   -0.69081E-03  4768   0.128E+00    0.198E-01
DAV:   5    -0.133266904571E+03    0.10722E-03   -0.15756E-03  5104   0.813E-01    0.688E-02
DAV:   6    -0.133266788746E+03    0.11582E-03   -0.45313E-04  5192   0.280E-01    0.122E-02
DAV:   7    -0.133266789923E+03   -0.11767E-05   -0.72987E-06  2960   0.529E-02
   1 F= -.13326679E+03 E0= -.13326679E+03  d E =-.202502E-14

KNO3, as DFT relaxed it:
R3m; a 5.428, b 5.428, c 8.353, α 90.0, β 90.0, γ 120.0
K 3a 0.333 0.667 0.673
N 3a 0.333 0.667 0.100
O 9b 0.467 0.533 0.098
K has 9 O at 2.76–2.84 Å; N has 3 O at 1.25 Å.

The relaxation of KNO3 on the coarser k-mesh, printed by the script:
step  energy/eV  volume/Å³  force/(eV/Å)  pressure/GPa  cycles
   1  -39.94736     75.228        0.1315         -0.52       7
   2  -39.95363     73.726        0.1337        -0.223       8
   3  -39.95886     71.242        0.0224         -0.06      10
   4  -39.95895     71.039         0.001        -0.095       9

VASP's OSZICAR for KNO3, on the final 6×6×6 k-mesh:
       N       E                     dE             d eps       ncg     rms          rms(c)
DAV:   1    -0.399585727637E+02   -0.39959E+02   -0.70693E-01  2048   0.130E+01    0.719E-01
DAV:   2    -0.399587800574E+02   -0.20729E-03   -0.33348E-02  3584   0.204E+00    0.623E-01
DAV:   3    -0.399586856617E+02    0.94396E-04   -0.10601E-03  3024   0.346E-01    0.230E-01
DAV:   4    -0.399587659378E+02   -0.80276E-04   -0.23388E-04  3536   0.158E-01    0.840E-02
DAV:   5    -0.399587804842E+02   -0.14546E-04   -0.29969E-05  2368   0.447E-02    0.133E-02
DAV:   6    -0.399587816601E+02   -0.11759E-05   -0.85925E-07  2464   0.121E-02
   1 F= -.39958782E+02 E0= -.39958782E+02  d E =-.283316E-32

H2O, as DFT relaxed it:
Cmc21; a 4.372, b 7.630, c 7.105, α 90.0, β 90.0, γ 90.0
H 4a 0.500 0.663 0.302
H 4a 0.500 0.539 0.481
H 8b 0.182 0.767 0.517
O 4a 0.500 0.663 0.441
O 4a 0.000 0.831 0.564
H has 1 O at 0.99 Å.

The relaxation of H2O on the coarser k-mesh, printed by the script:
step  energy/eV  volume/Å³  force/(eV/Å)  pressure/GPa  cycles
   1  -63.08097    115.137          0.06         0.472       7
   2   -63.0848    117.455        0.0548          0.08      10
   3  -63.08532    117.942        0.0105        -0.114       9
   4  -63.08541    118.516        0.0128        -0.241       9

VASP's OSZICAR for H2O, on the final 6×6×3 k-mesh:
       N       E                     dE             d eps       ncg     rms          rms(c)
DAV:   1    -0.630840471023E+02   -0.63084E+02   -0.77635E-01  2688   0.952E+00    0.685E-01
DAV:   2    -0.630844323396E+02   -0.38524E-03   -0.19281E-02  3568   0.804E-01    0.375E-01
DAV:   3    -0.630847830672E+02   -0.35073E-03   -0.95577E-04  3184   0.193E-01    0.127E-01
DAV:   4    -0.630849670563E+02   -0.18399E-03   -0.28854E-04  3584   0.969E-02    0.163E-02
DAV:   5    -0.630849896168E+02   -0.22561E-04   -0.18580E-05  3344   0.360E-02    0.429E-03
DAV:   6    -0.630849916172E+02   -0.20003E-05   -0.23607E-06  2928   0.905E-03
   1 F= -.63084992E+02 E0= -.63084992E+02  d E =-.839638E-17

The lowest states of the two searches for CsKZn3H6AuN3O15, in the potential:
group  atoms  Å³/atom  meV/atom
P1        60    13.72       0.0
P1        60    13.65       2.8
P1        60    13.59       3.6
P1        60    13.37       4.0
P1        60    13.95       5.0
P1        60    13.31       5.8
P1        60    12.86      19.5
P1        60    13.28      21.0
P1        60    13.34      22.0
P1        60    13.29      22.3
P1        60    13.31      24.8
P1        60    13.10      26.1

The lowest of them:
P1; a 5.946, b 6.725, c 23.080, α 82.4, β 87.1, γ 64.1
Cs 0.986 0.785 0.797
Cs 0.170 0.218 0.306
K 0.618 0.750 0.193
K 0.334 0.167 0.694
Zn 0.922 0.276 0.941
Zn 0.508 0.123 0.024
Zn 0.507 0.604 0.057
Zn 0.940 0.658 0.547
Zn 0.530 0.476 0.578
Zn 0.347 0.379 0.448
H 0.637 0.723 0.627
H 0.610 0.988 0.450
H 0.781 0.081 0.512
H 0.065 0.167 0.041
H 0.825 0.743 0.064
H 0.272 0.892 0.986
H 0.713 0.412 0.482
H 0.160 0.659 0.633
H 0.909 0.617 0.446
H 0.631 0.242 0.110
H 0.652 0.672 0.938
H 0.553 0.223 0.917
Au 0.076 0.668 0.954
Au 0.184 0.987 0.466
N 0.162 0.623 0.153
N 0.942 0.099 0.630
N 0.262 0.129 0.846
N 0.499 0.578 0.350
N 0.666 0.503 0.729
N 0.694 0.204 0.222
O 0.299 0.563 0.368
O 0.695 0.473 0.378
O 0.488 0.697 0.304
O 0.377 0.004 0.809
O 0.085 0.099 0.873
O 0.313 0.280 0.857
O 0.705 0.168 0.627
O 0.062 0.934 0.666
O 0.043 0.198 0.599
O 0.286 0.724 0.126
O 0.085 0.522 0.125
O 0.121 0.637 0.205
O 0.661 0.692 0.713
O 0.469 0.480 0.728
O 0.869 0.340 0.744
O 0.560 0.161 0.190
O 0.813 0.308 0.200
O 0.705 0.142 0.276
O 0.631 0.287 0.069
O 0.817 0.594 0.921
O 0.655 0.187 0.951
O 0.581 0.383 0.501
O 0.004 0.504 0.477
O 0.198 0.547 0.607
O 0.348 0.734 0.980
O 0.645 0.815 0.064
O 0.165 0.159 0.006
O 0.891 0.938 0.498
O 0.450 0.073 0.430
O 0.633 0.700 0.587
Cs has 9 O at 3.06–3.54 Å; K has 7 or 8 O at 2.63–3.01 Å; Zn has 4 O at 1.90–2.06 Å; H has 1 O at 0.96–0.98 Å; Au has 2 O at 2.00–2.01 Å; N has 3 O at 1.23–1.29 Å.

The lowest states of the two searches for CsKZn2H5AuN2O11, in the potential:
group  atoms  Å³/atom  meV/atom
P1        23    13.91       0.0
P1        46    13.46       0.7
P1        46    14.03       3.0
P1        46    14.69       3.7
P1        46    13.49       3.9
P1        46    13.88       4.1
P1        46    13.77       4.1
P1        46    14.33       5.4
P1        46    14.31       5.4
P1        46    13.82       5.6
P1        23    14.90       5.6
P1        46    13.38       7.3

The lowest of them:
P1; a 5.218, b 6.881, c 10.002, α 73.5, β 84.2, γ 68.3
Cs 0.378 0.982 0.682
K 0.651 0.296 0.960
Zn 0.400 0.574 0.289
Zn 0.877 0.566 0.517
H 0.846 0.421 0.171
H 0.191 0.766 0.496
H 0.121 0.344 0.352
H 0.985 0.461 0.751
H 0.531 0.828 0.348
Au 0.851 0.092 0.364
N 0.323 0.967 0.079
N 0.014 0.605 0.959
O 0.511 0.969 0.144
O 0.759 0.693 0.943
O 0.115 0.479 0.075
O 0.203 0.831 0.130
O 0.172 0.635 0.859
O 0.243 0.097 0.964
O 0.885 0.404 0.706
O 0.523 0.699 0.417
O 0.175 0.423 0.402
O 0.992 0.817 0.515
O 0.700 0.368 0.215
Cs has 8 O at 3.02–3.58 Å; K has 8 O at 2.74–2.94 Å; Zn has 4 O at 1.89–2.02 Å; H has 1 O at 0.96–0.98 Å; Au has 2 O at 1.99 Å; N has 3 O at 1.24–1.28 Å.

The lowest states of the two searches for CsKZn3H5Au2N3O15, in the potential:
group  atoms  Å³/atom  meV/atom
P1        30    13.92       0.0
P1        30    13.85       0.6
P1        60    14.09       1.0
P1        30    14.41       1.0
P1        60    14.40       1.0
P1        60    14.28       1.4
P1        60    13.27      11.2
P1        60    13.66      11.9
P1        60    13.54      12.5
P1        60    13.45      12.7
P1        30    13.27      14.2
P1        60    13.45      14.2

The lowest of them:
P1; a 6.985, b 7.326, c 8.955, α 102.4, β 110.3, γ 91.1
Cs 0.127 0.889 0.240
K 0.727 0.387 0.526
Zn 0.362 0.791 0.708
Zn 0.335 0.160 0.956
Zn 0.610 0.525 0.933
H 0.419 0.769 0.023
H 0.290 0.352 0.750
H 0.393 0.093 0.650
H 0.602 0.979 0.575
H 0.730 0.743 0.796
Au 0.639 0.831 0.318
Au 0.981 0.929 0.713
N 0.724 0.175 0.170
N 0.994 0.373 0.988
N 0.273 0.457 0.481
O 0.878 0.210 0.295
O 0.250 0.895 0.879
O 0.559 0.247 0.178
O 0.511 0.689 0.085
O 0.136 0.291 0.066
O 0.188 0.531 0.585
O 0.405 0.311 0.828
O 0.887 0.460 0.066
O 0.401 0.967 0.593
O 0.957 0.374 0.844
O 0.732 0.990 0.546
O 0.611 0.655 0.767
O 0.325 0.558 0.405
O 0.305 0.291 0.467
O 0.718 0.074 0.039
Cs has 6 O at 2.99–3.32 Å; K has 8 O at 2.74–3.20 Å; Zn has 4 O at 1.89–2.11 Å; H has 1 O at 0.96–1.03 Å; Au has 2 O at 1.99–2.01 Å; N has 3 O at 1.23–1.30 Å.

The lowest states of the two searches for CsKZn3H5AuN2O12, in the potential:
group  atoms  Å³/atom  meV/atom
P1        25    12.87       0.0
P1        50    12.97       0.6
P1        50    12.97       0.8
P1        25    13.06       1.6
P1        25    13.05       1.6
P1        50    13.02       2.0
P1        25    13.55      17.1
P1        50    13.65      17.3
P1        50    12.79      17.4
P1        25    13.82      18.8
P1        50    13.82      18.8
P1        50    13.18      19.0

The lowest of them:
P1; a 6.548, b 6.638, c 8.358, α 98.6, β 106.7, γ 106.9
Cs 0.166 0.357 0.830
K 0.689 0.738 0.729
Zn 0.805 0.275 0.130
Zn 0.635 0.204 0.469
Zn 0.108 0.144 0.389
H 0.414 0.436 0.369
H 0.336 0.012 0.604
H 0.676 0.242 0.773
H 0.925 0.607 0.046
H 0.044 0.029 0.074
Au 0.036 0.639 0.475
N 0.469 0.773 0.294
N 0.346 0.945 0.952
O 0.809 0.467 0.984
O 0.889 0.312 0.391
O 0.421 0.360 0.460
O 0.451 0.145 0.031
O 0.642 0.118 0.679
O 0.134 0.875 0.905
O 0.956 0.062 0.142
O 0.345 0.586 0.206
O 0.452 0.827 0.923
O 0.397 0.929 0.277
O 0.169 0.968 0.553
O 0.662 0.812 0.400
Cs has 9 O at 2.96–3.52 Å; K has 6 O at 2.66–3.07 Å; Zn has 4 O at 1.89–2.09 Å; H has 1 O at 0.96–0.99 Å; Au has 2 O at 2.02 Å; N has 3 O at 1.23–1.27 Å.

The lowest states of the two searches for CsKZn2H6AuN3O14, in the potential:
group  atoms  Å³/atom  meV/atom
P1        56    12.64       0.0
P1        56    12.66       0.2
P1        56    12.81       0.3
P1        56    12.69       0.5
P1        56    12.77       1.0
P1        56    12.67       1.1
P1        56    13.55      21.4
P1        56    13.60      21.6
P1        56    13.71      22.1
P1        56    13.62      22.3
P1        28    13.57      22.4
P1        56    13.56      22.8

The lowest of them:
P1; a 6.202, b 7.605, c 15.327, α 94.3, β 98.1, γ 96.7
Cs 0.014 0.524 0.399
Cs 0.397 0.177 0.085
K 0.994 0.471 0.860
K 0.421 0.279 0.646
Zn 0.677 0.926 0.855
Zn 0.149 0.881 0.743
Zn 0.097 0.869 0.226
Zn 0.624 0.865 0.344
H 0.940 0.858 0.000
H 0.843 0.003 0.500
H 0.797 0.744 0.743
H 0.478 0.630 0.688
H 0.462 0.636 0.859
H 0.504 0.905 0.698
H 0.017 0.038 0.438
H 0.875 0.042 0.020
H 0.755 0.701 0.223
H 0.427 0.558 0.161
H 0.521 0.529 0.377
H 0.452 0.819 0.190
Au 0.560 0.646 0.534
Au 0.507 0.667 0.019
N 0.089 0.568 0.640
N 0.493 0.268 0.872
N 0.871 0.131 0.661
N 0.047 0.559 0.102
N 0.420 0.161 0.421
N 0.925 0.170 0.220
O 0.913 0.966 0.973
O 0.463 0.744 0.896
O 0.991 0.451 0.036
O 0.453 0.958 0.750
O 0.894 0.813 0.794
O 0.058 0.078 0.662
O 0.830 0.216 0.727
O 0.649 0.189 0.906
O 0.614 0.633 0.664
O 0.064 0.721 0.617
O 0.733 0.096 0.593
O 0.538 0.398 0.830
O 0.183 0.558 0.718
O 0.302 0.217 0.882
O 0.883 0.963 0.443
O 0.513 0.649 0.401
O 0.030 0.434 0.589
O 0.409 0.898 0.235
O 0.846 0.777 0.273
O 0.062 0.152 0.286
O 0.796 0.279 0.221
O 0.412 0.994 0.416
O 0.564 0.588 0.139
O 0.025 0.723 0.096
O 0.926 0.065 0.150
O 0.552 0.252 0.384
O 0.129 0.514 0.174
O 0.289 0.230 0.464
Cs has 10 O at 2.99–3.56 Å; K has 7 or 9 O at 2.62–3.05 Å; Zn has 4 or 5 O at 1.89–2.23 Å; H has 1 O at 0.96–0.99 Å; Au has 2 O at 1.98–2.02 Å; N has 3 O at 1.22–1.28 Å.

The lowest of them:
P1; a 6.342, b 6.419, c 21.068, α 83.5, β 83.8, γ 76.8
Cs 0.162 0.962 0.841
Cs 0.660 0.459 0.342
K 0.519 0.470 0.999
K 0.019 0.971 0.499
Zn 0.494 0.902 0.589
Zn 0.009 0.818 0.664
Zn 0.646 0.195 0.720
Zn 0.571 0.358 0.564
Zn 0.992 0.399 0.090
Zn 0.507 0.315 0.164
Zn 0.144 0.692 0.221
Zn 0.071 0.855 0.065
H 0.849 0.649 0.583
H 0.808 0.502 0.665
H 0.989 0.633 0.981
H 0.778 0.815 0.766
H 0.422 0.692 0.506
H 0.131 0.521 0.743
H 0.347 0.147 0.083
H 0.306 0.999 0.165
H 0.488 0.135 0.481
H 0.278 0.312 0.267
H 0.922 0.189 0.006
H 0.629 0.019 0.243
Au 0.177 0.270 0.661
Au 0.675 0.767 0.161
N 0.405 0.946 0.975
N 0.479 0.458 0.819
N 0.914 0.481 0.882
N 0.910 0.445 0.475
N 0.976 0.953 0.320
N 0.412 0.979 0.382
O 0.792 0.755 0.613
O 0.540 0.592 0.779
O 0.856 0.349 0.676
O 0.572 0.111 0.518
O 0.517 0.073 0.957
O 0.184 0.007 0.622
O 0.858 0.661 0.903
O 0.405 0.499 0.874
O 0.843 0.924 0.742
O 0.988 0.464 0.825
O 0.874 0.415 0.538
O 0.892 0.316 0.918
O 0.416 0.653 0.551
O 0.489 0.267 0.804
O 0.493 0.193 0.645
O 0.188 0.540 0.699
O 0.290 0.252 0.114
O 0.037 0.088 0.280
O 0.354 0.845 0.176
O 0.072 0.608 0.018
O 0.026 0.571 0.457
O 0.682 0.504 0.122
O 0.356 0.160 0.403
O 0.901 0.994 0.375
O 0.342 0.421 0.242
O 0.486 0.962 0.325
O 0.373 0.913 0.038
O 0.391 0.814 0.418
O 0.915 0.150 0.052
O 0.987 0.763 0.304
O 0.991 0.690 0.146
O 0.686 0.037 0.199
Cs has 7 O at 3.02–3.25 Å; K has 9 O at 2.77–3.14 Å; Zn has 4 or 5 O at 1.91–2.32 Å; H has 1 O at 0.96–0.98 Å; Au has 4 O at 1.95–2.00 Å; N has 2 or 3 O at 1.21–1.31 Å.
